# More states and competing phases in DFT: Sr6Ti3Ge2RuO18

DFT here is VASP in r²SCAN+rVV10.

S1, as DFT relaxed it:
P-3m1; a 5.462, b 5.462, c 13.409, α 90.0, β 90.0, γ 120.0
Sr 2d 0.667 0.333 0.582
Sr 2c 0.000 0.000 0.748
Sr 2d 0.333 0.667 0.915
Ti 2d 0.667 0.333 0.830
Ti 1b 0.000 0.000 0.500
Ge 2d 0.667 0.333 0.335
Ru 1a 0.000 0.000 0.000
O 6i 0.006 0.503 0.747
O 6i 0.336 0.168 0.915
O 6i 0.338 0.169 0.416
Sr has 12 O at 2.72–2.77 Å; Ti has 6 O at 1.93–1.96 Å; Ge has 6 O at 1.89–1.90 Å; Ru has 6 O at 1.96 Å.

The relaxation of S1 on the coarser k-mesh, printed by the script:
step   energy/eV  volume/Å³  force/(eV/Å)  pressure/GPa  cycles
   1  -407.02205    343.558        0.0745         1.712      35
   2  -407.03929    346.505        0.0081         0.117      14

VASP's OSZICAR for S1, on the final 7×7×3 k-mesh:
       N       E                     dE             d eps       ncg     rms          rms(c)
DAV:   1     0.565814703593E+04    0.56581E+04   -0.11206E+05 17797   0.349E+03
DAV:   2     0.125798506606E+04   -0.44002E+04   -0.39640E+04 15904   0.161E+03
DAV:   3    -0.247535605133E+03   -0.15055E+04   -0.13947E+04 22264   0.596E+02
DAV:   4    -0.531249611259E+03   -0.28371E+03   -0.27470E+03 23752   0.322E+02
DAV:   5    -0.566090979348E+03   -0.34841E+02   -0.34266E+02 25440   0.129E+02
DAV:   6    -0.570455785170E+03   -0.43648E+01   -0.42911E+01 25392   0.498E+01    0.599E+01
DAV:   7    -0.421512541340E+03    0.14894E+03   -0.60245E+01 23360   0.553E+01    0.379E+01
DAV:   8    -0.407732319044E+03    0.13780E+02   -0.12040E+02 23928   0.659E+01    0.261E+01
DAV:   9    -0.407664097294E+03    0.68222E-01   -0.14032E+01 23416   0.321E+01    0.245E+01
DAV:  10    -0.407692152181E+03   -0.28055E-01   -0.13117E+00 25440   0.731E+00    0.244E+01
DAV:  11    -0.407550192176E+03    0.14196E+00   -0.33333E-01 23568   0.556E+00    0.287E+01
DAV:  12    -0.407310362419E+03    0.23983E+00   -0.28467E+00 20288   0.117E+01    0.128E+01
DAV:  13    -0.407061626019E+03    0.24874E+00   -0.88537E-01 23512   0.848E+00    0.161E+01
DAV:  14    -0.407027407008E+03    0.34219E-01   -0.31520E-01 24432   0.428E+00    0.182E+01
DAV:  15    -0.407015785515E+03    0.11621E-01   -0.52585E-02 22984   0.172E+00    0.188E+01
DAV:  16    -0.407012863984E+03    0.29215E-02   -0.13300E-02 23544   0.662E-01    0.198E+01
DAV:  17    -0.407013181606E+03   -0.31762E-03   -0.12042E-03 24840   0.251E-01    0.197E+01
DAV:  18    -0.407009911880E+03    0.32697E-02   -0.14132E-03 22784   0.257E-01    0.204E+01
DAV:  19    -0.407011165892E+03   -0.12540E-02   -0.20490E-04 22536   0.116E-01    0.201E+01
DAV:  20    -0.407003666292E+03    0.74996E-02   -0.50795E-03 21544   0.471E-01    0.219E+01
DAV:  21    -0.407004627999E+03   -0.96171E-03   -0.81368E-04 22992   0.197E-01    0.215E+01
DAV:  22    -0.407011723620E+03   -0.70956E-02   -0.54461E-03 22392   0.448E-01    0.197E+01
DAV:  23    -0.407040788504E+03   -0.29065E-01   -0.76922E-02 22392   0.175E+00    0.121E+01
DAV:  24    -0.407059222086E+03   -0.18434E-01   -0.52421E-02 23800   0.128E+00    0.701E+00
DAV:  25    -0.407062449438E+03   -0.32274E-02   -0.44619E-03 24656   0.438E-01    0.606E+00
DAV:  26    -0.407061219787E+03    0.12297E-02   -0.25882E-03 22128   0.261E-01    0.739E+00
DAV:  27    -0.407060951468E+03    0.26832E-03   -0.11443E-03 24696   0.168E-01    0.787E+00
DAV:  28    -0.407061519759E+03   -0.56829E-03   -0.16003E-02 21280   0.709E-01    0.537E+00
DAV:  29    -0.407064867120E+03   -0.33474E-02   -0.86693E-03 24040   0.460E-01    0.320E+00
DAV:  30    -0.407066218294E+03   -0.13512E-02   -0.36689E-03 23584   0.393E-01    0.107E+00
DAV:  31    -0.407066471556E+03   -0.25326E-03   -0.12382E-03 24176   0.196E-01    0.647E-01
DAV:  32    -0.407066378913E+03    0.92643E-04   -0.22613E-04 21864   0.122E-01    0.423E-01
DAV:  33    -0.407066350142E+03    0.28771E-04   -0.12082E-04 20008   0.651E-02    0.215E-01
DAV:  34    -0.407066344200E+03    0.59424E-05   -0.13298E-05 10184   0.431E-02
   1 F= -.40706634E+03 E0= -.40705606E+03  d E =-.205664E-01  mag=     2.0005

S7, as DFT relaxed it:
P4; a 5.453, b 5.453, c 23.294, α 90.0, β 90.0, γ 90.0
Sr 2c 0.000 0.500 0.581
Sr 2c 0.000 0.500 0.746
Sr 2c 0.000 0.500 0.913
Sr 2c 0.500 0.000 0.088
Sr 2c 0.500 0.000 0.252
Sr 2c 0.500 0.000 0.417
Ti 1a 0.000 0.000 0.664
Ti 1a 0.000 0.000 0.831
Ti 1b 0.500 0.500 0.830
Ti 1b 0.500 0.500 0.169
Ti 1b 0.500 0.500 0.499
Ti 1a 0.000 0.000 0.334
Ge 1b 0.500 0.500 0.664
Ge 1b 0.500 0.500 0.334
Ge 1a 0.000 0.000 0.169
Ge 1a 0.000 0.000 0.499
Ru 1a 0.000 0.000 0.000
Ru 1b 0.500 0.500 0.000
O 1a 0.000 0.000 0.580
O 4d 0.744 0.749 0.664
O 1a 0.000 0.000 0.747
O 4d 0.769 0.731 0.830
O 1a 0.000 0.000 0.915
O 4d 0.246 0.247 0.499
O 4d 0.202 0.702 0.000
O 1b 0.500 0.500 0.583
O 1b 0.500 0.500 0.745
O 1b 0.500 0.500 0.914
O 1b 0.500 0.500 0.086
O 4d 0.242 0.250 0.169
O 1b 0.500 0.500 0.253
O 4d 0.254 0.253 0.334
O 1b 0.500 0.500 0.415
O 1a 0.000 0.000 0.088
O 1a 0.000 0.000 0.251
O 1a 0.000 0.000 0.418
Sr has 12 O at 2.56–3.07 Å; Ti has 6 O at 1.93–1.98 Å; Ge has 6 O at 1.89–1.90 Å; Ru has 6 O at 1.96–2.04 Å.

The relaxation of S7 on the coarser k-mesh, printed by the script:
step   energy/eV  volume/Å³  force/(eV/Å)  pressure/GPa  cycles
   1  -814.02453    686.165        0.1571         1.916      41
   2  -814.06803    692.684        0.1257        -0.012      17
   3  -814.06897    693.077        0.0904        -0.145      17
   4  -814.07058    692.605        0.0054         0.035      16

VASP's OSZICAR for S7, on the final 6×6×2 k-mesh:
       N       E                     dE             d eps       ncg     rms          rms(c)
DAV:   1    -0.814057758064E+03   -0.81406E+03   -0.39232E-04 43830   0.844E-02    0.348E-02
DAV:   2    -0.814057749298E+03    0.87660E-05   -0.24294E-05 23910   0.273E-02    0.217E-02
DAV:   3    -0.814057746010E+03    0.32876E-05   -0.26060E-05 23580   0.194E-02    0.922E-03
DAV:   4    -0.814057746487E+03   -0.47679E-06   -0.39645E-06 22680   0.142E-02    0.756E-03
DAV:   5    -0.814057746476E+03    0.10565E-07   -0.24805E-06 20520   0.147E-02
   1 F= -.81405775E+03 E0= -.81405167E+03  d E =-.121523E-01  mag=     4.0000

Sr2TiGeO6, as DFT relaxed it:
Fm-3m; a 7.690, b 7.690, c 7.690, α 90.0, β 90.0, γ 90.0
Sr 8c 0.250 0.250 0.750
Ti 4b 0.500 0.000 0.000
Ge 4a 0.000 0.000 0.000
O 24e 0.500 0.746 0.000
Sr has 12 O at 2.72 Å; Ti has 6 O at 1.95 Å; Ge has 6 O at 1.89 Å.

The relaxation of Sr2TiGeO6 on the coarser k-mesh, printed by the script:
step   energy/eV  volume/Å³  force/(eV/Å)  pressure/GPa  cycles
   1  -132.64825    112.476         0.028         2.174       8
   2  -132.65628    113.681         0.004        -0.018      13

VASP's OSZICAR for Sr2TiGeO6, on the final 5×5×5 k-mesh:
       N       E                     dE             d eps       ncg     rms          rms(c)
DAV:   1    -0.132675244673E+03   -0.13268E+03   -0.19669E+00  1776   0.117E+01    0.121E+01
DAV:   2    -0.132656899973E+03    0.18345E-01   -0.19012E-01  2352   0.524E+00    0.750E+00
DAV:   3    -0.132666631066E+03   -0.97311E-02   -0.10814E-01  2208   0.339E+00    0.974E-01
DAV:   4    -0.132654541770E+03    0.12089E-01   -0.39869E-02  2144   0.233E+00    0.344E-01
DAV:   5    -0.132654315341E+03    0.22643E-03   -0.32597E-03  2224   0.586E-01    0.451E-01
DAV:   6    -0.132654345295E+03   -0.29955E-04   -0.30168E-04  2480   0.145E-01    0.105E-01
DAV:   7    -0.132654340949E+03    0.43464E-05   -0.21434E-05  2128   0.356E-02    0.123E-02
DAV:   8    -0.132654340710E+03    0.23919E-06   -0.24413E-06  1136   0.213E-02
   1 F= -.13265434E+03 E0= -.13265434E+03  d E =-.410303E-11

Sr3TiRu2O9, as DFT relaxed it:
P-1; a 5.507, b 5.518, c 13.545, α 90.1, β 90.2, γ 119.5
Sr 2i 0.004 0.503 0.750
Sr 2i 0.335 0.167 0.582
Sr 2i 0.666 0.834 0.918
Ti 1c 0.000 0.500 0.000
Ti 1g 0.000 0.500 0.500
Ru 2i 0.668 0.834 0.667
Ru 2i 0.334 0.167 0.833
O 2i 0.835 0.155 0.575
O 2i 0.648 0.340 0.928
O 2i 0.164 0.817 0.910
O 2i 0.312 0.672 0.593
O 2i 0.502 0.521 0.760
O 2i 0.028 0.994 0.737
O 2i 0.552 0.043 0.754
O 2i 0.794 0.631 0.579
O 2i 0.125 0.300 0.914
Sr has 12 O at 2.53–3.02 Å; Ti has 6 O at 1.94–1.95 Å; Ru has 6 O at 1.96–1.98 Å.

The relaxation of Sr3TiRu2O9 on the coarser k-mesh, printed by the script:
step   energy/eV  volume/Å³  force/(eV/Å)  pressure/GPa  cycles
   1  -428.40648    355.427        0.0954         1.503      21
   2  -428.42027    358.153        0.0239        -0.032      16

VASP's OSZICAR for Sr3TiRu2O9, on the final 7×7×3 k-mesh:
       N       E                     dE             d eps       ncg     rms          rms(c)
DAV:   1     0.420186016169E+04    0.42019E+04   -0.14689E+05 52672   0.193E+03
DAV:   2     0.249630077030E+02   -0.41769E+04   -0.39562E+04 65328   0.101E+03
DAV:   3    -0.564944627925E+03   -0.58991E+03   -0.57173E+03 92608   0.358E+02
DAV:   4    -0.610445257616E+03   -0.45501E+02   -0.44441E+02 93224   0.128E+02
DAV:   5    -0.615344632591E+03   -0.48994E+01   -0.47594E+01 96232   0.362E+01
DAV:   6    -0.616225416116E+03   -0.88078E+00   -0.85195E+00 96232   0.123E+01    0.549E+01
DAV:   7    -0.441539528739E+03    0.17469E+03   -0.78202E+01 81768   0.487E+01    0.308E+01
DAV:   8    -0.428130981455E+03    0.13409E+02   -0.10988E+02 87712   0.543E+01    0.246E+01
DAV:   9    -0.428701024443E+03   -0.57004E+00   -0.90356E+00 87608   0.219E+01    0.191E+01
DAV:  10    -0.428322006606E+03    0.37902E+00   -0.19146E+00 82696   0.831E+00    0.937E+00
DAV:  11    -0.428354402977E+03   -0.32396E-01   -0.71726E-01 76928   0.553E+00    0.382E+00
DAV:  12    -0.428411076267E+03   -0.56673E-01   -0.34729E-01 84152   0.262E+00    0.292E+00
DAV:  13    -0.428426425623E+03   -0.15349E-01   -0.46031E-02 90976   0.135E+00    0.244E+00
DAV:  14    -0.428431307694E+03   -0.48821E-02   -0.11390E-02 85424   0.623E-01    0.934E-01
DAV:  15    -0.428435021152E+03   -0.37135E-02   -0.54233E-03 84000   0.415E-01    0.236E-01
DAV:  16    -0.428435237433E+03   -0.21628E-03   -0.66819E-04 86592   0.187E-01    0.114E-01
DAV:  17    -0.428435259039E+03   -0.21607E-04   -0.45547E-04 83032   0.111E-01    0.645E-02
DAV:  18    -0.428435264623E+03   -0.55840E-05   -0.56980E-05 58872   0.536E-02
   1 F= -.42843526E+03 E0= -.42842502E+03  d E =-.204853E-01  mag=     7.9994

Sr3Ti2GeO9, as DFT relaxed it:
P-3m1; a 5.461, b 5.461, c 6.689, α 90.0, β 90.0, γ 120.0
Sr 1a 0.000 0.000 0.000
Sr 2d 0.667 0.333 0.667
Ti 2d 0.667 0.333 0.171
Ge 1b 0.000 0.000 0.500
O 6i 0.328 0.164 0.337
O 3e 0.500 0.500 0.000
Sr has 12 O at 2.73 Å; Ti has 6 O at 1.95 Å; Ge has 6 O at 1.90 Å.

The relaxation of Sr3Ti2GeO9 on the coarser k-mesh, printed by the script:
step   energy/eV  volume/Å³  force/(eV/Å)  pressure/GPa  cycles
   1  -202.08459    171.211        0.0667         1.783      13
   2  -202.09334    172.745        0.0074         0.081      16

VASP's OSZICAR for Sr3Ti2GeO9, on the final 5×5×4 k-mesh:
       N       E                     dE             d eps       ncg     rms          rms(c)
DAV:   1    -0.202312098758E+03   -0.20231E+03   -0.37525E+00  4848   0.190E+01    0.191E+01
DAV:   2    -0.202109431240E+03    0.20267E+00   -0.89726E-01  5072   0.163E+01    0.117E+01
DAV:   3    -0.202139584269E+03   -0.30153E-01   -0.29307E-01  5136   0.911E+00    0.358E+00
DAV:   4    -0.202093682593E+03    0.45902E-01   -0.75299E-02  5224   0.480E+00    0.540E-01
DAV:   5    -0.202094827646E+03   -0.11451E-02   -0.15272E-02  4974   0.982E-01    0.337E-01
DAV:   6    -0.202094747912E+03    0.79734E-04   -0.13834E-03  5456   0.422E-01    0.225E-01
DAV:   7    -0.202094800356E+03   -0.52444E-04   -0.28966E-04  5206   0.142E-01    0.896E-02
DAV:   8    -0.202094802112E+03   -0.17554E-05   -0.31024E-05  4208   0.653E-02
   1 F= -.20209480E+03 E0= -.20209480E+03  d E =-.305263E-19

Sr3TiGe2O9, as DFT relaxed it:
Immm; a 5.417, b 7.657, c 16.248, α 90.0, β 90.0, γ 90.0
Sr 4g 0.000 0.753 0.000
Sr 8l 0.500 0.751 0.835
Ti 4j 0.000 0.500 0.833
Ge 2c 0.500 0.500 0.000
Ge 4i 0.500 0.500 0.666
Ge 2b 0.500 0.000 0.000
O 8m 0.745 0.500 0.918
O 4h 0.500 0.248 0.000
O 8l 0.000 0.245 0.834
O 8m 0.749 0.000 0.917
O 8m 0.747 0.500 0.749
Sr has 12 O at 2.69–2.74 Å; Ti has 6 O at 1.94–1.95 Å; Ge has 6 O at 1.88–1.93 Å.

The relaxation of Sr3TiGe2O9 on the coarser k-mesh, printed by the script:
step   energy/eV  volume/Å³  force/(eV/Å)  pressure/GPa  cycles
   1  -391.15553    333.002        0.0429         2.445      10
   2  -391.18715    336.981        0.0104        -0.016      12

VASP's OSZICAR for Sr3TiGe2O9, on the final 5×4×3 k-mesh:
       N       E                     dE             d eps       ncg     rms          rms(c)
DAV:   1    -0.391420592652E+03   -0.39142E+03   -0.82091E+00 16812   0.305E+01    0.213E+01
DAV:   2    -0.391171538478E+03    0.24905E+00   -0.14760E+00 17564   0.186E+01    0.157E+01
DAV:   3    -0.391211560408E+03   -0.40022E-01   -0.52941E-01 18700   0.748E+00    0.719E+00
DAV:   4    -0.391202782353E+03    0.87781E-02   -0.16706E-01 18692   0.509E+00    0.228E+00
DAV:   5    -0.391193846587E+03    0.89358E-02   -0.34180E-02 18132   0.239E+00    0.732E-01
DAV:   6    -0.391194895300E+03   -0.10487E-02   -0.89862E-03 19020   0.586E-01    0.182E-01
DAV:   7    -0.391194847640E+03    0.47659E-04   -0.89492E-04 17220   0.339E-01    0.156E-01
DAV:   8    -0.391194909051E+03   -0.61411E-04   -0.38648E-04 17844   0.101E-01    0.448E-02
DAV:   9    -0.391194907679E+03    0.13724E-05   -0.62723E-05 13468   0.770E-02
   1 F= -.39119491E+03 E0= -.39119491E+03  d E =-.664639E-58

Sr6Ti4GeRuO18, as DFT relaxed it:
C2/m; a 9.506, b 5.486, c 13.460, α 90.0, β 90.0, γ 90.0
Sr 4i 0.500 0.000 0.247
Sr 4i 0.167 0.000 0.918
Sr 4i 0.333 0.500 0.585
Ti 4i 0.333 0.500 0.332
Ti 4i 0.166 0.000 0.164
Ge 2b 0.000 0.500 0.000
Ru 2d 0.000 0.500 0.500
O 8j 0.249 0.249 0.249
O 4i 0.500 0.500 0.247
O 8j 0.418 0.749 0.415
O 8j 0.083 0.745 0.081
O 4i 0.331 0.000 0.583
O 4i 0.163 0.500 0.918
Sr has 12 O at 2.70–2.79 Å; Ti has 6 O at 1.93–1.96 Å; Ge has 6 O at 1.90 Å; Ru has 6 O at 1.96 Å.

The relaxation of Sr6Ti4GeRuO18 on the coarser k-mesh, printed by the script:
step   energy/eV  volume/Å³  force/(eV/Å)  pressure/GPa  cycles
   1  -826.61047    697.631        0.3071         1.409      22
   2  -826.69393    701.879        0.1225        -0.099      13
   3  -826.69727    701.523        0.0448         0.171      19
   4  -826.69818    701.966         0.017         0.058      17

VASP's OSZICAR for Sr6Ti4GeRuO18, on the final 6×4×3 k-mesh:
       N       E                     dE             d eps       ncg     rms          rms(c)
DAV:   1     0.105488830616E+05    0.10549E+05   -0.23734E+05 46965   0.286E+03
DAV:   2     0.173782534089E+04   -0.88111E+04   -0.80990E+04 47850   0.139E+03
DAV:   3    -0.658185281100E+03   -0.23960E+04   -0.22282E+04 64995   0.562E+02
DAV:   4    -0.110975205339E+04   -0.45157E+03   -0.43922E+03 66615   0.297E+02
DAV:   5    -0.117057219516E+04   -0.60820E+02   -0.59846E+02 70560   0.117E+02
DAV:   6    -0.117966584279E+04   -0.90936E+01   -0.89234E+01 70560   0.478E+01    0.786E+01
DAV:   7    -0.859018554284E+03    0.32065E+03   -0.14537E+02 63000   0.550E+01    0.503E+01
DAV:   8    -0.827789943057E+03    0.31229E+02   -0.29973E+02 66555   0.695E+01    0.361E+01
DAV:   9    -0.826970983709E+03    0.81896E+00   -0.38094E+01 66435   0.421E+01    0.283E+01
DAV:  10    -0.826687407426E+03    0.28358E+00   -0.47364E+00 68505   0.109E+01    0.151E+01
DAV:  11    -0.826646848090E+03    0.40559E-01   -0.11272E+00 67665   0.597E+00    0.983E+00
DAV:  12    -0.826925582749E+03   -0.27873E+00   -0.23545E+00 64245   0.101E+01    0.581E+00
DAV:  13    -0.826676537269E+03    0.24905E+00   -0.63055E-01 67740   0.482E+00    0.226E+00
DAV:  14    -0.826686261018E+03   -0.97237E-02   -0.27305E-01 67380   0.210E+00    0.150E+00
DAV:  15    -0.826686060868E+03    0.20015E-03   -0.20614E-02 68220   0.867E-01    0.927E-01
DAV:  16    -0.826682967794E+03    0.30931E-02   -0.65738E-03 66015   0.460E-01    0.610E-01
DAV:  17    -0.826681387048E+03    0.15807E-02   -0.61616E-03 68505   0.294E-01    0.248E-01
DAV:  18    -0.826681218834E+03    0.16821E-03   -0.87758E-04 69540   0.143E-01    0.155E-01
DAV:  19    -0.826681256382E+03   -0.37549E-04   -0.99545E-04 63345   0.128E-01    0.128E-01
DAV:  20    -0.826681194038E+03    0.62344E-04   -0.15717E-04 53175   0.705E-02    0.752E-02
DAV:  21    -0.826681172320E+03    0.21718E-04   -0.17440E-04 50340   0.534E-02    0.476E-02
DAV:  22    -0.826681173840E+03   -0.15191E-05   -0.10804E-05 27675   0.308E-02
   1 F= -.82668117E+03 E0= -.82666641E+03  d E =-.295375E-01  mag=     4.0002

Sr2GeRuO6, as DFT relaxed it:
P4/mbm; a 5.415, b 5.415, c 7.860, α 90.0, β 90.0, γ 90.0
Sr 4f 0.000 0.500 0.740
Ge 2b 0.000 0.000 0.500
Ru 2a 0.500 0.500 0.000
O 4e 0.500 0.500 0.740
O 4h 0.260 0.240 0.500
O 4g 0.700 0.200 0.000
Sr has 10 O at 2.56–2.74 Å; Ge has 6 O at 1.88–1.92 Å; Ru has 6 O at 1.95–2.05 Å.

The relaxation of Sr2GeRuO6 on the coarser k-mesh, printed by the script:
step   energy/eV  volume/Å³  force/(eV/Å)  pressure/GPa  cycles
   1  -270.14943    227.374        0.1104         2.669      22
   2  -270.17731     230.42        0.0362        -0.078      22
   3  -270.17802    230.447        0.0064        -0.071      15

VASP's OSZICAR for Sr2GeRuO6, on the final 6×6×4 k-mesh:
       N       E                     dE             d eps       ncg     rms          rms(c)
DAV:   1     0.312193364340E+04    0.31219E+04   -0.90482E+04 21384   0.403E+03
DAV:   2     0.564236520273E+03   -0.25577E+04   -0.22636E+04 17770   0.166E+03
DAV:   3    -0.241886900410E+03   -0.80612E+03   -0.77085E+03 19686   0.531E+02
DAV:   4    -0.359249372769E+03   -0.11736E+03   -0.11527E+03 19163   0.215E+02
DAV:   5    -0.373224670236E+03   -0.13975E+02   -0.13911E+02 23016   0.773E+01
DAV:   6    -0.373934543688E+03   -0.70987E+00   -0.70798E+00 23040   0.173E+01    0.527E+01
DAV:   7    -0.274487861483E+03    0.99447E+02   -0.52705E+01 22016   0.471E+01    0.319E+01
DAV:   8    -0.269558672234E+03    0.49292E+01   -0.31974E+01 21864   0.405E+01    0.219E+01
DAV:   9    -0.270014194832E+03   -0.45552E+00   -0.37896E+00 20768   0.132E+01    0.201E+01
DAV:  10    -0.270065372760E+03   -0.51178E-01   -0.70831E-01 22744   0.513E+00    0.136E+01
DAV:  11    -0.270123015107E+03   -0.57642E-01   -0.31310E-01 20920   0.413E+00    0.724E+00
DAV:  12    -0.270165484417E+03   -0.42469E-01   -0.14687E-01 20296   0.306E+00    0.293E+00
DAV:  13    -0.270171470631E+03   -0.59862E-02   -0.14738E-02 22040   0.100E+00    0.208E+00
DAV:  14    -0.270171898427E+03   -0.42780E-03   -0.78788E-03 20464   0.704E-01    0.611E-01
DAV:  15    -0.270171968746E+03   -0.70319E-04   -0.12473E-03 21024   0.217E-01    0.550E-01
DAV:  16    -0.270171996563E+03   -0.27817E-04   -0.80314E-05 21280   0.572E-02    0.495E-01
DAV:  17    -0.270171956989E+03    0.39574E-04   -0.11637E-04 18976   0.821E-02    0.273E-01
DAV:  18    -0.270171924647E+03    0.32343E-04   -0.21350E-04 19152   0.850E-02    0.847E-02
DAV:  19    -0.270171927408E+03   -0.27615E-05   -0.24964E-05 14784   0.367E-02
   1 F= -.27017193E+03 E0= -.27016706E+03  d E =-.973846E-02  mag=     4.0332

Sr4Ti2GeRuO12, as DFT relaxed it:
R-3m; a 5.477, b 5.477, c 53.779, α 90.0, β 90.0, γ 120.0
Sr 6c 0.667 0.333 0.146
Sr 6c 0.333 0.667 0.228
Sr 6c 0.667 0.333 0.270
Sr 6c 0.000 0.000 0.312
Ti 6c 0.000 0.000 0.249
Ti 3b 0.333 0.667 0.167
Ti 3a 0.000 0.000 0.000
Ge 6c 0.667 0.333 0.208
Ru 6c 0.333 0.667 0.291
O 18h 0.165 0.330 0.270
O 18h 0.830 0.660 0.228
O 18h 0.502 0.005 0.188
O 18h 0.166 0.332 0.021
Sr has 12 O at 2.72–2.78 Å; Ti has 6 O at 1.93–1.96 Å; Ge has 6 O at 1.90 Å; Ru has 6 O at 1.95–1.97 Å.

The relaxation of Sr4Ti2GeRuO12 on the coarser k-mesh, printed by the script:
step   energy/eV  volume/Å³  force/(eV/Å)  pressure/GPa  cycles
   1  -548.88773    461.992        0.2447         1.514      23
   2  -548.90952    465.533        0.0243          0.06      16
   3  -548.87824    465.533        0.1515         0.056      24
   4  -548.87921     465.65         0.013         0.107      19

VASP's OSZICAR for Sr4Ti2GeRuO12, on the final 7×7×2 k-mesh:
       N       E                     dE             d eps       ncg     rms          rms(c)
DAV:   1     0.768142704892E+04    0.76814E+04   -0.15083E+05 36872   0.321E+03
DAV:   2     0.152247196837E+04   -0.61590E+04   -0.56017E+04 34296   0.150E+03
DAV:   3    -0.342891258961E+03   -0.18654E+04   -0.17199E+04 47744   0.580E+02
DAV:   4    -0.714716425771E+03   -0.37183E+03   -0.35650E+03 51192   0.321E+02
DAV:   5    -0.766699659626E+03   -0.51983E+02   -0.50756E+02 54272   0.123E+02
DAV:   6    -0.774389351266E+03   -0.76897E+01   -0.75173E+01 54272   0.581E+01    0.681E+01
DAV:   7    -0.567109473781E+03    0.20728E+03   -0.11445E+02 49304   0.542E+01    0.429E+01
DAV:   8    -0.548399345709E+03    0.18710E+02   -0.15345E+02 51112   0.634E+01    0.270E+01
DAV:   9    -0.548975169953E+03   -0.57582E+00   -0.18724E+01 52016   0.332E+01    0.247E+01
DAV:  10    -0.548987021783E+03   -0.11852E-01   -0.19652E+00 52752   0.817E+00    0.189E+01
DAV:  11    -0.548854491981E+03    0.13253E+00   -0.60891E-01 50152   0.754E+00    0.152E+01
DAV:  12    -0.548964780396E+03   -0.11029E+00   -0.14843E+00 44480   0.799E+00    0.510E+00
DAV:  13    -0.548878007887E+03    0.86773E-01   -0.35365E-01 51504   0.444E+00    0.153E+00
DAV:  14    -0.548889969365E+03   -0.11961E-01   -0.10339E-01 52304   0.167E+00    0.136E+00
DAV:  15    -0.548897027274E+03   -0.70579E-02   -0.13077E-02 52032   0.103E+00    0.838E-01
DAV:  16    -0.548896909124E+03    0.11815E-03   -0.69381E-03 48288   0.458E-01    0.748E-01
DAV:  17    -0.548896691659E+03    0.21746E-03   -0.22474E-03 51256   0.234E-01    0.732E-01
DAV:  18    -0.548896745391E+03   -0.53731E-04   -0.19290E-04 44864   0.885E-02    0.683E-01
DAV:  19    -0.548896728430E+03    0.16961E-04   -0.18299E-05 23664   0.429E-02    0.532E-01
DAV:  20    -0.548896725578E+03    0.28511E-05   -0.82621E-04 46736   0.174E-01    0.195E-01
DAV:  21    -0.548896735112E+03   -0.95333E-05   -0.80920E-05 36536   0.623E-02
   1 F= -.54889674E+03 E0= -.54887919E+03  d E =-.350939E-01  mag=     3.9979

SrRuO3, as DFT relaxed it:
Pnma; a 5.526, b 7.822, c 5.567, α 90.0, β 90.0, γ 90.0
Sr 4c 0.477 0.750 0.997
Ru 4a 0.500 0.000 0.500
O 8d 0.221 0.970 0.721
O 4c 0.003 0.750 0.057
Sr has 9 O at 2.49–2.92 Å; Ru has 6 O at 1.98–1.99 Å.

The relaxation of SrRuO3 on the coarser k-mesh, printed by the script:
step   energy/eV  volume/Å³  force/(eV/Å)  pressure/GPa  cycles
   1  -289.17284    240.815        0.0337        -0.118      20
   2  -289.16651    240.694         0.045        -0.026      13
   3   -289.1749    240.622        0.0129         0.039      13

VASP's OSZICAR for SrRuO3, on the final 6×6×4 k-mesh:
       N       E                     dE             d eps       ncg     rms          rms(c)
DAV:   1     0.262990515605E+04    0.26299E+04   -0.10682E+05 22248   0.190E+03
DAV:   2    -0.663373666810E+02   -0.26962E+04   -0.25302E+04 30030   0.992E+02
DAV:   3    -0.398042528027E+03   -0.33171E+03   -0.32308E+03 36352   0.298E+02
DAV:   4    -0.412426119288E+03   -0.14384E+02   -0.14016E+02 35864   0.786E+01
DAV:   5    -0.413383557230E+03   -0.95744E+00   -0.93372E+00 37040   0.159E+01
DAV:   6    -0.413478729685E+03   -0.95172E-01   -0.93272E-01 35368   0.433E+00    0.459E+01
DAV:   7    -0.295261690811E+03    0.11822E+03   -0.51374E+01 35456   0.436E+01    0.260E+01
DAV:   8    -0.288838647384E+03    0.64230E+01   -0.51876E+01 35158   0.422E+01    0.189E+01
DAV:   9    -0.288885986008E+03   -0.47339E-01   -0.48785E+00 32824   0.182E+01    0.130E+01
DAV:  10    -0.289053694194E+03   -0.16771E+00   -0.83307E-01 30512   0.605E+00    0.606E+00
DAV:  11    -0.289157882361E+03   -0.10419E+00   -0.46300E-01 31608   0.541E+00    0.314E+00
DAV:  12    -0.289181890172E+03   -0.24008E-01   -0.76090E-02 33696   0.189E+00    0.228E+00
DAV:  13    -0.289187750278E+03   -0.58601E-02   -0.30970E-02 32736   0.906E-01    0.165E+00
DAV:  14    -0.289193518462E+03   -0.57682E-02   -0.12412E-02 30936   0.622E-01    0.640E-01
DAV:  15    -0.289196025281E+03   -0.25068E-02   -0.29657E-03 32048   0.360E-01    0.154E-01
DAV:  16    -0.289196083774E+03   -0.58493E-04   -0.61493E-04 34472   0.247E-01    0.106E-01
DAV:  17    -0.289196129348E+03   -0.45573E-04   -0.16596E-04 31608   0.756E-02    0.861E-02
DAV:  18    -0.289196131535E+03   -0.21876E-05   -0.58028E-05 28000   0.481E-02
   1 F= -.28919613E+03 E0= -.28918584E+03  d E =-.205857E-01  mag=     7.9999

SrTiO3, as DFT relaxed it:
Pm-3m; a 3.897, b 3.897, c 3.897, α 90.0, β 90.0, γ 90.0
Sr 1a 0.000 0.000 0.000
Ti 1b 0.500 0.500 0.500
O 3c 0.500 0.000 0.500
Sr has 12 O at 2.76 Å; Ti has 6 O at 1.95 Å.

The relaxation of SrTiO3 on the coarser k-mesh, printed by the script:
step  energy/eV  volume/Å³  force/(eV/Å)  pressure/GPa  cycles
   1  -69.40062     59.767             0        -1.803       8
   2  -69.40406     59.182             0         0.051      10

VASP's OSZICAR for SrTiO3, on the final 6×6×6 k-mesh:
       N       E                     dE             d eps       ncg     rms          rms(c)
DAV:   1    -0.694370584585E+02   -0.69437E+02   -0.95429E-01  2400   0.866E+00    0.730E+00
DAV:   2    -0.694224707117E+02    0.14588E-01   -0.84081E-02  3072   0.373E+00    0.432E+00
DAV:   3    -0.694247934792E+02   -0.23228E-02   -0.42350E-02  3184   0.237E+00    0.137E+00
DAV:   4    -0.694199428251E+02    0.48507E-02   -0.11657E-02  3360   0.127E+00    0.229E-01
DAV:   5    -0.694199394525E+02    0.33727E-05   -0.57242E-04  2448   0.142E-01    0.310E-01
DAV:   6    -0.694199454261E+02   -0.59736E-05   -0.40999E-05  2976   0.651E-02    0.153E-02
DAV:   7    -0.694199464689E+02   -0.10428E-05   -0.30991E-06  2480   0.120E-02
   1 F= -.69419946E+02 E0= -.69419946E+02  d E =-.674111E-17

Further known sources of error: the choice of spin order or orbital filling.
